# A search for the whole electrode reaction for F1-1: TaTi4NbVPS16Cl4

Its self-consistent runs, the preliminary ones and those for corrections included. Energies and band edges depend on the cutoff and k-points, and different programs and functionals share no zero
| Program | Functional | Cutoff (eV) | Cell | Å³/atom | k-points | Energy (eV) | Pressure (GPa) | Largest force (eV/Å) |
| --- | --- | --- | --- | --- | --- | --- | --- | --- |
| VASP | r2scan+rvv10 (spin) | 500 | Ti2Cl8 | 28.034 | 9 | −94.36588 |  | 0.0853 |
| VASP | r2scan+rvv10 | 600 | Ti2Cl8 | 24.655 | 7 | −94.53747 | 0.004 | 0.0139 |
| VASP | r2scan+rvv10 | 600 | Ti2Cl8 | 24.455 | 8 | −94.53882 | 0.025 | 0.0058 |
| VASP | r2scan+rvv10 | 600 | Ti2Cl8 | 24.455 | 32 | −94.53920 | 0.145 | 0.0052 |
| VASP | r2scan+rvv10 (spin) | 500 | Ti3S6 | 21.595 | 6 | −105.08951 |  | 0.1158 |
| VASP | r2scan+rvv10 | 600 | Ti3S6 | 19.352 | 6 | −105.31166 | 0.054 | 0.0377 |
| VASP | r2scan+rvv10 | 600 | Ti3S6 | 19.280 | 7 | −105.28867 | −0.026 | 0.0031 |
| VASP | r2scan+rvv10 | 600 | Ti3S6 | 19.280 | 28 | −105.34750 | −0.013 | 0.0117 |
| VASP | r2scan+rvv10 (spin) | 500 | Ti6S12 | 19.280 | 17 | −210.60104 |  | 0.0158 |
| VASP | r2scan+rvv10 | 500 | Ti3S6 | 19.280 | 18 | −105.29979 |  | 0.0161 |
| VASP | r2scan+rvv10 | 500 | Ti3S6 | 19.280 | 16 | −105.27755 |  | 0.0159 |
| VASP | r2scan+rvv10 | 600 | Ti3S6 | 19.280 | 19 | −105.35066 | −0.008 | 0.0126 |
| VASP | r2scan+rvv10 (spin) | 500 | Nb2S4Cl4 | 23.502 | 10 | −118.75884 |  | 0.1110 |
| VASP | r2scan+rvv10 | 600 | Nb2S4Cl4 | 21.607 | 8 | −118.87833 | 0.073 | 0.0155 |
| VASP | r2scan+rvv10 | 600 | Nb2S4Cl4 | 21.639 | 9 | −118.87896 | 0.003 | 0.0044 |
| VASP | r2scan+rvv10 | 600 | Nb2S4Cl4 | 21.639 | 33 | −118.87903 | 0.102 | 0.0054 |
| VASP | r2scan+rvv10 (spin) | 500 | Nb2V2S10 | 20.405 | 8 | −175.91942 |  | 0.2350 |
| VASP | r2scan+rvv10 (spin) | 600 | Nb2V2S10 | 18.884 | 13 | −176.15457 | −0.007 | 0.0128 |
| VASP | r2scan+rvv10 (spin) | 600 | Nb2V2S10 | 18.889 | 15 | −176.15540 | −0.040 | 0.0085 |
| VASP | r2scan+rvv10 | 500 | Nb2V2S10 | 18.889 | 33 | −175.39947 |  | 1.0681 |
| VASP | r2scan+rvv10 (spin) | 500 | Nb2V2S10 | 18.889 | 33 | −176.08992 |  | 0.0201 |
| VASP | r2scan+rvv10 (spin) | 500 | Nb2V2S10 | 18.889 | 33 | −175.79476 |  | 0.5242 |
| VASP | r2scan+rvv10 (spin) | 500 | Nb4V4S20 | 18.889 | 18 | −352.17067 |  | 0.0441 |
| VASP | r2scan+rvv10 (spin) | 500 | Nb2V2S10 | 18.889 | 36 | −176.08572 |  | 0.0324 |
| VASP | r2scan+rvv10 (spin) | 500 | Nb4V4S20 | 18.889 | 26 | −351.84801 |  | 0.2507 |
| VASP | r2scan+rvv10 (spin) | 500 | Nb2V2S10 | 18.889 | 35 | −176.08555 |  | 0.0503 |
| VASP | r2scan+rvv10 (spin) | 600 | Nb2V2S10 | 18.889 | 59 | −176.15480 | 0.076 | 0.0298 |
| VASP | r2scan+rvv10 (spin) | 500 | Nb2V2S10 | 20.405 | 28 | −175.94203 |  | 0.1855 |
| VASP | r2scan+rvv10 (spin) | 500 | Nb2V2S10 | 20.405 | 28 | −175.63073 |  | 0.4556 |
| VASP | r2scan+rvv10 (spin) | 500 | Nb4V4S20 | 20.405 | 18 | −351.88545 |  | 0.1936 |
| VASP | r2scan+rvv10 (spin) | 500 | Nb2V2S10 | 20.405 | 33 | −175.94177 |  | 0.1840 |
| VASP | r2scan+rvv10 (spin) | 600 | Nb4V4S20 | 18.891 | 8 | −352.28201 | −0.032 | 0.0082 |
| VASP | r2scan+rvv10 (spin) | 600 | Nb4V4S20 | 18.885 | 8 | −352.31243 | −0.002 | 0.0148 |
| VASP | r2scan+rvv10 (spin) | 500 | V2P2S6 | 20.346 | 10 | −103.62378 |  | 0.2263 |
| VASP | r2scan+rvv10 (spin) | 600 | V2P2S6 | 19.805 | 10 | −103.69719 | 0.000 | 0.0061 |
| VASP | r2scan+rvv10 (spin) | 600 | V2P2S6 | 19.805 | 44 | −103.69806 | 0.100 | 0.0073 |
| VASP | r2scan+rvv10 | 500 | V2P2S6 | 19.805 | 17 | −101.45623 |  | 0.7284 |
| VASP | r2scan+rvv10 (spin) | 500 | V2P2S6 | 19.805 | 17 | −103.65686 |  | 0.0087 |
| VASP | r2scan+rvv10 (spin) | 500 | V2P2S6 | 19.805 | 17 | −104.18101 |  | 0.1126 |
| VASP | r2scan+rvv10 (spin) | 500 | V4P4S12 | 19.805 | 14 | −207.72068 |  | 0.5728 |
| VASP | r2scan+rvv10 (spin) | 500 | V2P2S6 | 19.805 | 24 | −103.65678 |  | 0.0090 |
| VASP | r2scan+rvv10 (spin) | 500 | V4P4S12 | 19.805 | 12 | −208.36207 |  | 0.1110 |
| VASP | r2scan+rvv10 (spin) | 500 | V2P2S6 | 19.805 | 22 | −103.65697 |  | 0.0096 |
| VASP | r2scan+rvv10 (spin) | 500 | V4P4S12 | 19.805 | 14 | −208.04092 |  | 0.5466 |
| VASP | r2scan+rvv10 (spin) | 500 | V4P4S12 | 19.805 | 14 | −208.03536 |  | 0.5496 |
| VASP | r2scan+rvv10 (spin) | 600 | V2P2S6 | 19.264 | 10 | −104.25481 | −0.041 | 0.0178 |
| VASP | r2scan+rvv10 (spin) | 600 | V2P2S6 | 19.264 | 33 | −104.25975 | 0.074 | 0.0176 |
| VASP | r2scan+rvv10 (spin) | 500 | Ta2V1S6 | 22.249 | 9 | −174.69123 |  | 0.1592 |
| VASP | r2scan+rvv10 (spin) | 600 | Ta2V1S6 | 19.969 | 20 | −174.85514 | 0.009 | 0.0176 |
| VASP | r2scan+rvv10 (spin) | 600 | Ta2V1S6 | 19.936 | 20 | −174.85519 | 0.003 | 0.0058 |
| VASP | r2scan+rvv10 | 500 | Ta2V1S6 | 19.936 | 50 | −174.31812 |  | 0.5419 |
| VASP | r2scan+rvv10 (spin) | 500 | Ta2V1S6 | 19.936 | 50 | −174.81921 |  | 0.0249 |
| VASP | r2scan+rvv10 (spin) | 500 | Ta4V2S12 | 19.936 | 42 | −349.77271 |  | 0.2941 |
| VASP | r2scan+rvv10 (spin) | 500 | Ta2V1S6 | 19.936 | 51 | −174.81839 |  | 0.0118 |
| VASP | r2scan+rvv10 (spin) | 600 | Ta4V2S12 | 20.052 | 19 | −349.87633 | 0.020 | 0.0161 |
| VASP | r2scan+rvv10 (spin) | 600 | Ta4V2S12 | 20.052 | 76 | −349.87175 | 0.092 | 0.0245 |
| VASP | r2scan+rvv10 (spin) | 500 | Ta2V1S6 | 22.249 | 40 | −174.67750 |  | 0.0907 |
| VASP | r2scan+rvv10 (spin) | 500 | Ta4V2S12 | 22.249 | 32 | −349.52177 |  | 0.1508 |
| VASP | r2scan+rvv10 (spin) | 500 | Ta2V1S6 | 22.249 | 40 | −174.67649 |  | 0.1033 |
| VASP | r2scan+rvv10 (spin) | 500 | Ti4Cl16 | 32.491 | 6 | −188.58104 |  | 0.0439 |
| VASP | r2scan+rvv10 | 600 | Ti4Cl16 | 28.611 | 4 | −188.85049 | −0.005 | 0.0056 |
| VASP | r2scan+rvv10 | 600 | Ti4Cl16 | 28.611 | 15 | −188.84979 | 0.090 | 0.0081 |
| VASP | r2scan+rvv10 (spin) | 500 | Li1Cl1 | 16.998 | 10 | −14.03082 |  | 0.0000 |
| VASP | r2scan+rvv10 | 600 | Li1Cl1 | 16.451 | 10 | −14.03993 | −0.006 | 0.0000 |
| VASP | r2scan+rvv10 | 600 | Li1Cl1 | 16.451 | 35 | −14.04104 | 0.012 | 0.0000 |
| VASP | r2scan+rvv10 (spin) | 500 | Li2S1 | 15.193 | 10 | −20.48585 |  | 0.0000 |
| VASP | r2scan+rvv10 | 600 | Li2S1 | 15.218 | 8 | −20.48852 | 0.004 | 0.0000 |
| VASP | r2scan+rvv10 | 600 | Li2S1 | 15.218 | 22 | −20.49586 | −0.152 | 0.0000 |
| VASP | r2scan+rvv10 (spin) | 500 | Ta1Nb7 | 18.210 | 8 | −232.06902 |  | 0.0450 |
| VASP | r2scan+rvv10 | 600 | Ta1Nb7 | 17.912 | 12 | −232.18706 | −0.018 | 0.0033 |
| VASP | r2scan+rvv10 (spin) | 500 | Ta1Nb7 | 17.912 | 27 | −232.07343 |  | 0.0164 |
| VASP | r2scan+rvv10 | 500 | Ta1Nb7 | 17.912 | 27 | −232.07343 |  | 0.0173 |
| VASP | r2scan+rvv10 | 600 | Ta1Nb7 | 17.912 | 38 | −232.19340 | 0.480 | 0.0089 |
| VASP | r2scan+rvv10 (spin) | 500 | Ta4Nb6 | 18.200 | 13 | −358.33100 |  | 0.1166 |
| VASP | r2scan+rvv10 | 600 | Ta4Nb6 | 17.813 | 18 | −358.65552 | 0.057 | 0.0107 |
| VASP | r2scan+rvv10 (spin) | 500 | Ta4Nb6 | 17.813 | 44 | −358.34426 |  | 0.1202 |
| VASP | r2scan+rvv10 | 500 | Ta4Nb6 | 17.813 | 44 | −358.34426 |  | 0.1208 |
| VASP | r2scan+rvv10 | 600 | Ta4Nb6 | 17.813 | 80 | −358.48276 | 0.920 | 0.0876 |
| VASP | r2scan+rvv10 | 600 | Ta4Nb6 | 17.905 | 80 | −358.49846 | −0.092 | 0.0076 |
| VASP | r2scan+rvv10 (spin) | 500 | Ti24P8 | 15.362 | 6 | −458.25316 |  | 0.1383 |
| VASP | r2scan+rvv10 | 600 | Ti24P8 | 15.226 | 8 | −458.68941 | 0.061 | 0.0264 |
| VASP | r2scan+rvv10 (spin) | 500 | Ti24P8 | 15.226 | 15 | −458.33375 |  | 0.0320 |
| VASP | r2scan+rvv10 | 500 | Ti24P8 | 15.226 | 15 | −458.33375 |  | 0.0319 |
| VASP | r2scan+rvv10 | 600 | Ti24P8 | 15.226 | 18 | −458.69888 | 0.100 | 0.0265 |
| VASP | r2scan+rvv10 (spin) | 500 | Ta2V4 | 14.876 | 8 | −165.28641 |  | 0.0000 |
| VASP | r2scan+rvv10 (spin) | 600 | Ta2V4 | 14.813 | 10 | −165.37999 | 0.058 | 0.0000 |
| VASP | r2scan+rvv10 (spin) | 600 | Ta2V4 | 14.820 | 10 | −165.37960 | −0.022 | 0.0000 |
| VASP | r2scan+rvv10 | 500 | Ta2V4 | 14.813 | 20 | −165.30993 |  | 0.0000 |
| VASP | r2scan+rvv10 (spin) | 500 | Ta2V4 | 14.813 | 20 | −165.30998 |  | 0.0000 |
| VASP | r2scan+rvv10 (spin) | 500 | Ta2V4 | 14.813 | 20 | −165.31018 |  | 0.0000 |
| VASP | r2scan+rvv10 (spin) | 500 | Ta2V4 | 14.813 | 40 | −165.30989 |  | 0.0000 |
| VASP | r2scan+rvv10 (spin) | 500 | Ta4V8 | 14.813 | 32 | −330.61939 |  | 0.0020 |
| VASP | r2scan+rvv10 (spin) | 500 | Ta2V4 | 14.813 | 22 | −165.30975 |  | 0.0000 |
| VASP | r2scan+rvv10 (spin) | 500 | Ta2V4 | 14.813 | 22 | −165.30983 |  | 0.0000 |
| VASP | r2scan+rvv10 (spin) | 600 | Ta2V4 | 14.813 | 29 | −165.37267 | −0.095 | 0.0000 |
| VASP | r2scan+rvv10 (spin) | 500 | Nb1 | 18.258 | 20 | −25.89155 |  | 0.0000 |
| VASP | r2scan+rvv10 (spin) | 600 | Nb1 | 17.952 | 47 | −25.90174 | −0.086 | 0.0000 |
| VASP | r2scan+rvv10 (spin) | 600 | Nb1 | 17.952 | 47 | −25.90174 | −0.083 | 0.0000 |
| VASP | r2scan+rvv10 (spin) | 500 | Nb1 | 17.952 | 84 | −25.91662 |  | 0.0000 |
| VASP | r2scan+rvv10 | 500 | Nb1 | 17.952 | 84 | −25.91662 |  | 0.0000 |
| VASP | r2scan+rvv10 | 600 | Nb1 | 17.952 | 220 | −25.92789 | −0.417 | 0.0000 |
| VASP | r2scan+rvv10 (spin) | 500 | Ti3 | 17.185 | 16 | −44.64643 |  | 0.0000 |
| VASP | r2scan+rvv10 | 600 | Ti3 | 16.887 | 25 | −44.69181 | 0.173 | 0.0000 |
| VASP | r2scan+rvv10 (spin) | 500 | Ti3 | 16.887 | 48 | −44.66066 |  | 0.0000 |
| VASP | r2scan+rvv10 | 500 | Ti3 | 16.887 | 48 | −44.66066 |  | 0.0000 |
| VASP | r2scan+rvv10 | 600 | Ti3 | 16.887 | 190 | −44.70477 | −0.005 | 0.0000 |
